# The insertion of one atom for S2: La2Cr5O18

Its self-consistent runs, the preliminary ones and those for corrections included. Energies and band edges depend on the cutoff and k-points, and different programs and functionals share no zero
| Program | Functional | Cutoff (eV) | Cell | Å³/atom | k-points | Energy (eV) | Pressure (GPa) | Largest force (eV/Å) |
| --- | --- | --- | --- | --- | --- | --- | --- | --- |
| VASP | r2scan+rvv10 | 600 | La2Cr5O18Na1 | 15.283 | 6 | −305.25045 | −13.340 | 3.2194 |
| VASP | r2scan+rvv10 (spin) | 600 | La2Cr5O18Na1 | 15.283 | 6 | −305.38264 | −13.235 | 3.1217 |
| VASP | r2scan+rvv10 (spin) | 600 | La2Cr5O18Na1 | 14.279 | 6 | −307.77859 | 0.017 | 0.0164 |
| VASP | r2scan+rvv10 (spin) | 600 | La2Cr5O18Na1 | 14.292 | 8 | −307.77787 | −0.042 | 0.0353 |
| VASP | r2scan+rvv10 (spin) | 600 | La2Cr5O18Na1 | 14.283 | 8 | −307.77793 | −0.038 | 0.0361 |
| VASP | r2scan+rvv10 (spin) | 600 | La2Cr5O18Na1 | 14.297 | 6 | −307.77920 | −0.040 | 0.0180 |
| VASP | r2scan+rvv10 (spin) | 600 | La2Cr5O18Na1 | 14.297 | 12 | −307.78132 | −0.024 | 0.0203 |
| VASP | r2scan+rvv10 | 600 | La2Cr5O18 | 15.076 | 6 | −301.30602 | −0.036 | 0.0126 |
| VASP | r2scan+rvv10 | 600 | La2Cr5O18 | 15.076 | 12 | −301.30677 | −0.018 | 0.0119 |
| VASP | r2scan+rvv10 (spin) | 600 | La2Cr5O18Na1 | 14.297 | 12 | −307.78132 | −0.099 | 0.0208 |
| VASP | r2scan+rvv10 (spin) | 500 | O8 | 12.975 | 12 | −45.84282 |  | 0.6843 |
| VASP | r2scan+rvv10 (spin) | 600 | O8 | 16.454 | 12 | −46.56325 | 0.070 | 0.0352 |
| VASP | r2scan+rvv10 (spin) | 600 | O8 | 16.393 | 9 | −46.56359 | 0.007 | 0.0042 |
| VASP | r2scan+rvv10 | 500 | O8 | 16.393 | 9 | −40.87265 |  | 0.2181 |
| VASP | r2scan+rvv10 (spin) | 500 | O8 | 16.393 | 9 | −46.54343 |  | 0.1065 |
| VASP | r2scan+rvv10 (spin) | 500 | O8 | 16.393 | 9 | −46.54144 |  | 0.0978 |
| VASP | r2scan+rvv10 (spin) | 500 | O16 | 16.393 | 9 | −93.06972 |  | 0.0945 |
| VASP | r2scan+rvv10 (spin) | 500 | O16 | 16.393 | 10 | −93.08538 |  | 0.0902 |
| VASP | r2scan+rvv10 (spin) | 600 | O8 | 16.393 | 26 | −46.56325 | −0.108 | 0.0045 |
| VASP | r2scan+rvv10 (spin) | 500 | O8 | 12.975 | 24 | −45.84319 |  | 0.6848 |
| VASP | r2scan+rvv10 (spin) | 500 | O8 | 12.975 | 24 | −46.15198 |  | 0.6853 |
| VASP | r2scan+rvv10 (spin) | 500 | O16 | 12.975 | 22 | −92.15458 |  | 0.7489 |
| VASP | r2scan+rvv10 (spin) | 500 | Cr2O4 | 9.446 | 15 | −69.44684 |  | 0.5802 |
| VASP | r2scan+rvv10 (spin) | 600 | Cr2O4 | 9.347 | 24 | −69.55404 | 0.159 | 0.0104 |
| VASP | r2scan+rvv10 | 500 | Cr2O4 | 9.347 | 36 | −67.06453 |  | 0.4733 |
| VASP | r2scan+rvv10 (spin) | 500 | Cr2O4 | 9.347 | 36 | −69.50842 |  | 0.0402 |
| VASP | r2scan+rvv10 (spin) | 500 | Cr2O4 | 9.347 | 36 | −69.07031 |  | 0.0189 |
| VASP | r2scan+rvv10 (spin) | 500 | Cr4O8 | 9.347 | 27 | −138.33828 |  | 0.5509 |
| VASP | r2scan+rvv10 (spin) | 500 | Cr2O4 | 9.347 | 36 | −69.50250 |  | 0.0164 |
| VASP | r2scan+rvv10 (spin) | 500 | Cr4O8 | 9.347 | 28 | −138.38355 |  | 0.1858 |
| VASP | r2scan+rvv10 (spin) | 500 | Cr4O8 | 9.347 | 20 | −138.32255 |  | 0.5491 |
| VASP | r2scan+rvv10 (spin) | 500 | Cr2O4 | 10.667 | 33 | −68.79815 |  | 0.2760 |
| VASP | r2scan+rvv10 (spin) | 500 | Cr2O4 | 10.667 | 33 | −68.33418 |  | 0.6252 |
| VASP | r2scan+rvv10 (spin) | 500 | Cr4O8 | 10.667 | 18 | −136.88034 |  | 0.5671 |
| VASP | r2scan+rvv10 (spin) | 600 | Cr4O8 | 9.329 | 15 | −138.52762 | 0.013 | 0.0085 |
| VASP | r2scan+rvv10 (spin) | 600 | Cr2O4 | 9.347 | 90 | −69.55144 | 0.165 | 0.0389 |
| VASP | r2scan+rvv10 (spin) | 600 | Cr4O8 | 9.329 | 50 | −138.52613 | 0.019 | 0.0126 |
| VASP | r2scan+rvv10 (spin) | 500 | La4Cr2O12 | 14.199 | 9 | −274.66912 |  | 0.3532 |
| VASP | r2scan+rvv10 | 600 | La4Cr2O12 | 14.051 | 7 | −274.71534 | 0.109 | 0.0179 |
| VASP | r2scan+rvv10 | 600 | La4Cr2O12 | 14.051 | 35 | −274.71527 | 0.309 | 0.0174 |
| VASP | r2scan+rvv10 (spin) | 500 | Na1La1Cr2O8 | 14.536 | 6 | −140.83844 |  | 0.3058 |
| VASP | r2scan+rvv10 | 600 | Na1La1Cr2O8 | 14.312 | 6 | −140.89435 | 0.047 | 0.0143 |
| VASP | r2scan+rvv10 | 600 | Na1La1Cr2O8 | 14.312 | 18 | −140.89429 | 0.022 | 0.0150 |
